# HSE06 under pressure for S5: MgAlAt5

Its self-consistent runs, the preliminary ones and those for corrections included. Energies and band edges depend on the cutoff and k-points, and different programs and functionals share no zero. A gap that is reported also takes in k-points off these meshes
| Program | Functional | Cutoff (eV) | Cell | Å³/atom | k-points | Energy (eV) | Band edges on its mesh (eV) | Pressure (GPa) | Largest force (eV/Å) |
| --- | --- | --- | --- | --- | --- | --- | --- | --- | --- |
| Our DFT code | r2scan+rvv10 | 500 | Mg4Al4At20 | 41.187 | 20 | −365139.07244 | 6.1850 8.0053 | −0.083 | 0.0021 |
| Our DFT code | r2scan+rvv10 | 500 | Mg4Al4At20 | 41.601 | 20 | −365139.05952 | 6.0217 7.8587 | −0.237 | 0.0006 |
| Our DFT code | r2scan+rvv10 | 500 | Mg4Al4At20 | 41.601 | 20 | −365139.04931 | 6.0524 7.8802 | −0.216 | 0.0008 |
| Our DFT code | r2scan+rvv10 | 500 | Mg4Al4At20 | 41.601 | 20 | −365139.06381 | 6.0698 7.8918 | −0.177 | 0.0008 |
| Our DFT code | r2scan+rvv10 | 500 | Mg4Al4At20 | 41.187 | 20 | −365139.06674 | 6.1855 8.0065 | −0.079 | 0.0005 |
| Our DFT code | r2scan+rvv10 | 500 | Mg4Al4At20 | 41.187 | 20 | −365139.06971 | 6.1898 8.0074 | −0.082 | 0.0008 |
| Our DFT code | r2scan+rvv10 | 500 | Mg4Al4At20 | 41.187 | 20 | −365139.06338 | 6.1938 8.0055 | −0.080 | 0.0017 |
| Our DFT code | r2scan+rvv10 | 500 | Mg4Al4At20 | 40.372 | 20 | −365139.06478 | 6.4504 8.2603 | 0.190 | 0.0021 |
| Our DFT code | r2scan+rvv10 | 500 | Mg4Al4At20 | 42.019 | 20 | −365139.04420 | 5.9251 7.7591 | −0.316 | 0.0020 |
| Our DFT code | hse06 | 500 | Mg4Al4At20 | 41.187 | 3 | −365017.03821 | 5.8464 8.0442 |  |  |
| Our DFT code | r2scan+rvv10 | 500 | Mg4Al4At20 | 40.372 | 6 | −365139.05722 | 6.4506 8.2606 |  |  |
| Our DFT code | r2scan+rvv10 | 500 | Mg4Al4At20 | 41.187 | 6 | −365139.05845 | 6.1852 8.0056 |  |  |
| Our DFT code | r2scan+rvv10 | 500 | Mg4Al4At20 | 42.019 | 5 | −365139.03529 | 5.9250 7.7593 |  |  |
| Our DFT code | hse06 | 500 | Mg4Al4At20 | 40.372 | 3 | −365016.89401 | 6.1116 8.2741 |  |  |
| Our DFT code | hse06 | 500 | Mg4Al4At20 | 41.187 | 3 | −365017.02563 | 5.8464 8.0249 |  |  |
| Our DFT code | hse06 | 500 | Mg4Al4At20 | 42.019 | 3 | −365017.14035 | 5.5863 7.7840 |  |  |
